# A comparison of methods: Sc5Sb2H21 (part 2 of 2)

The nominal charges in Sc5Sb2H21 are Sc +3, Sb +3 and H -1.

VASP's OUTCAR for polymorph S82, relaxed in r2SCAN+D3(BJ)
  FREE ENERGIE OF THE ION-ELECTRON SYSTEM (eV)
  ---------------------------------------------------
  free  energy   TOTEN  =      -409.67576007 eV
  energy  without entropy=     -409.67576007  energy(sigma->0) =     -409.67576007
 Edisp (eV)   -3.63883
  in kB      -6.73562    -6.50711    -6.59876    -0.04093    -0.06119    -0.02284
  external pressure =       -6.61 kB  Pullay stress =        0.00 kB
 VOLUME and BASIS-vectors are now :
 -----------------------------------------------------------------------------
  energy-cutoff  :      600.00
  volume of cell :      639.51
      direct lattice vectors                 reciprocal lattice vectors
     5.685655007 -0.001735305 -0.005631854     0.175862229 -0.051805032 -0.003220399
     1.637713652  5.559467362  0.001113981     0.000055293  0.179856978  0.000403264
     0.357053472 -0.045467497 20.229687401     0.000048956 -0.000024326  0.049431382
  length of vectors
     5.685658061  5.795669469 20.232889235     0.183362090  0.179857438  0.049431413

VASP's OUTCAR for polymorph S82, relaxed in r2SCAN+D4
  FREE ENERGIE OF THE ION-ELECTRON SYSTEM (eV)
  ---------------------------------------------------
  free  energy   TOTEN  =      -408.91337351 eV
  energy  without entropy=     -408.91337351  energy(sigma->0) =     -408.91337351
  Edisp (eV):   -2.85182
  in kB      -7.32001    -7.16421    -6.83122     0.13577    -0.14362     0.19938
  external pressure =       -7.11 kB  Pullay stress =        0.00 kB
 VOLUME and BASIS-vectors are now :
 -----------------------------------------------------------------------------
  energy-cutoff  :      600.00
  volume of cell :      647.01
      direct lattice vectors                 reciprocal lattice vectors
     5.698582381 -0.002142700  0.001096634     0.175500958  0.051786296  0.003918276
    -1.644947496  5.574003009  0.008393894     0.000067270  0.179422613  0.001009027
    -0.421059440 -0.114406055 20.371457166    -0.000009475 -0.000076717  0.049087663
  length of vectors
     5.698582890  5.811663468 20.376129340     0.183023932  0.179425463  0.049087724

VASP's OUTCAR for polymorph S82, relaxed in r2SCAN+rVV10
  FREE ENERGIE OF THE ION-ELECTRON SYSTEM (eV)
  ---------------------------------------------------
  free  energy   TOTEN  =      -400.48332386 eV
  energy  without entropy=     -400.48332386  energy(sigma->0) =     -400.48332386
  in kB      -6.42026    -6.54243    -6.59494     0.01154     0.08681    -0.03285
  external pressure =       -6.52 kB  Pullay stress =        0.00 kB
 VOLUME and BASIS-vectors are now :
 -----------------------------------------------------------------------------
  energy-cutoff  :      600.00
  volume of cell :      645.43
      direct lattice vectors                 reciprocal lattice vectors
     5.700764803  0.001531522  0.001085384     0.175400386  0.051739372  0.004067217
    -1.644978769  5.576736363 -0.001702530    -0.000048408  0.179302450  0.001248108
    -0.429007690 -0.141423637 20.300189137    -0.000009382  0.000012271  0.049260512
  length of vectors
     5.700765112  5.814288134 20.305214287     0.182917468  0.179306801  0.049260514

VASP's OUTCAR for polymorph S8, relaxed in r2SCAN+D3(BJ)
  FREE ENERGIE OF THE ION-ELECTRON SYSTEM (eV)
  ---------------------------------------------------
  free  energy   TOTEN  =      -410.07908845 eV
  energy  without entropy=     -410.05980957  energy(sigma->0) =     -410.06944901
 Edisp (eV)   -3.55403
  in kB      -7.11181    -6.99278    -7.14851    -0.06864    -0.06200    -0.02526
  external pressure =       -7.08 kB  Pullay stress =        0.00 kB
 VOLUME and BASIS-vectors are now :
 -----------------------------------------------------------------------------
  energy-cutoff  :      600.00
  volume of cell :      610.14
      direct lattice vectors                 reciprocal lattice vectors
     3.315266879  0.000233583  0.000229230     0.301632036  0.036695937  0.003177818
    -1.635768358 13.447274012 -0.018935408    -0.000005621  0.074371582  0.005505169
    -0.020941096 -1.013163163 13.687215695    -0.000005059  0.000102274  0.073068441
  length of vectors
     3.315266895 13.546411887 13.724678926     0.303872631  0.074575057  0.073068513

VASP's OUTCAR for polymorph S8, relaxed in r2SCAN+D4
  FREE ENERGIE OF THE ION-ELECTRON SYSTEM (eV)
  ---------------------------------------------------
  free  energy   TOTEN  =      -409.38848110 eV
  energy  without entropy=     -409.36786358  energy(sigma->0) =     -409.37817234
  Edisp (eV):   -2.84526
  in kB      -7.09059    -7.23775    -7.13126    -0.04605    -0.00409    -0.02808
  external pressure =       -7.15 kB  Pullay stress =        0.00 kB
 VOLUME and BASIS-vectors are now :
 -----------------------------------------------------------------------------
  energy-cutoff  :      600.00
  volume of cell :      614.19
      direct lattice vectors                 reciprocal lattice vectors
     3.318968971  0.000336003  0.000550888     0.301294159  0.036520730  0.003203329
    -1.634868725 13.490095101 -0.028631828    -0.000008436  0.074139335  0.005604612
    -0.020150438 -1.037159078 13.719793400    -0.000012115  0.000153255  0.072898963
  length of vectors
     3.318969034 13.588829286 13.758954754     0.303516384  0.074350876  0.072899125

VASP's OUTCAR for polymorph S8, relaxed in r2SCAN+rVV10
  FREE ENERGIE OF THE ION-ELECTRON SYSTEM (eV)
  ---------------------------------------------------
  free  energy   TOTEN  =      -400.91911043 eV
  energy  without entropy=     -400.90003423  energy(sigma->0) =     -400.90957233
  in kB      -2.80213    -7.70814    -8.56910    -0.04356    -0.33573     0.03074
  external pressure =       -6.36 kB  Pullay stress =        0.00 kB
 VOLUME and BASIS-vectors are now :
 -----------------------------------------------------------------------------
  energy-cutoff  :      600.00
  volume of cell :      614.22
      direct lattice vectors                 reciprocal lattice vectors
     3.309312845  0.001541250  0.003175450     0.302157063  0.036585045  0.003578679
    -1.635997154 13.508647673  0.031745614    -0.000039898  0.074008525  0.005658630
    -0.035521480 -1.050284292 13.736289227    -0.000069758 -0.000179497  0.072785960
  length of vectors
     3.309314727 13.607389773 13.776429167     0.304384893  0.074224548  0.072786215

VASP's OUTCAR for polymorph S1, relaxed in r2SCAN+D3(BJ)
  FREE ENERGIE OF THE ION-ELECTRON SYSTEM (eV)
  ---------------------------------------------------
  free  energy   TOTEN  =      -410.38091635 eV
  energy  without entropy=     -410.38091635  energy(sigma->0) =     -410.38091635
 Edisp (eV)   -3.65000
  in kB      -7.74831    -7.33486    -7.56365    -0.11165     0.04654     0.07608
  external pressure =       -7.55 kB  Pullay stress =        0.00 kB
 VOLUME and BASIS-vectors are now :
 -----------------------------------------------------------------------------
  energy-cutoff  :      600.00
  volume of cell :      613.72
      direct lattice vectors                 reciprocal lattice vectors
     6.477190519 -0.000046612  0.000407443     0.154387453 -0.037946945  0.003150328
     1.634954716  6.651869457  0.000516556     0.000002035  0.150334354 -0.015150762
     0.062184130  1.435558577 14.244425074    -0.000004416 -0.000004366  0.070203363
  length of vectors
     6.477190532  6.849849959 14.316715440     0.159013776  0.151095876  0.070203363

VASP's OUTCAR for polymorph S1, relaxed in r2SCAN+D4
  FREE ENERGIE OF THE ION-ELECTRON SYSTEM (eV)
  ---------------------------------------------------
  free  energy   TOTEN  =      -409.73806099 eV
  energy  without entropy=     -409.73806099  energy(sigma->0) =     -409.73806099
  Edisp (eV):   -2.98536
  in kB      -6.47593    -6.27336    -6.39818     0.00638    -0.09606    -0.02774
  external pressure =       -6.38 kB  Pullay stress =        0.00 kB
 VOLUME and BASIS-vectors are now :
 -----------------------------------------------------------------------------
  energy-cutoff  :      600.00
  volume of cell :      620.13
      direct lattice vectors                 reciprocal lattice vectors
     6.480467711 -0.002371186  0.002511253     0.154294839 -0.037863370  0.002984873
     1.634703186  6.661355995 -0.001635178     0.000060607  0.150101111 -0.014672484
     0.066674170  1.404011712 14.363468521    -0.000026969  0.000023708  0.069618874
  length of vectors
     6.480468631  6.859002907 14.432079624     0.158900729  0.150816540  0.069618884

VASP's OUTCAR for polymorph S1, relaxed in r2SCAN+rVV10
  FREE ENERGIE OF THE ION-ELECTRON SYSTEM (eV)
  ---------------------------------------------------
  free  energy   TOTEN  =      -401.19414531 eV
  energy  without entropy=     -401.19414531  energy(sigma->0) =     -401.19414531
  in kB      -7.12445    -6.90487    -6.83994    -0.04618     0.03185     0.02961
  external pressure =       -6.96 kB  Pullay stress =        0.00 kB
 VOLUME and BASIS-vectors are now :
 -----------------------------------------------------------------------------
  energy-cutoff  :      600.00
  volume of cell :      620.76
      direct lattice vectors                 reciprocal lattice vectors
     6.488510702 -0.002036631  0.003870847     0.154104885 -0.037792697  0.003056602
     1.636842356  6.674936688  0.006038737     0.000055221  0.149813045 -0.013741095
     0.038110927  1.314603829 14.332693965    -0.000041643 -0.000052913  0.069775518
  length of vectors
     6.488512176  6.872704646 14.392906307     0.158700808  0.150441913  0.069775551

VASP's OUTCAR for polymorph S6, relaxed in r2SCAN+D3(BJ)
  FREE ENERGIE OF THE ION-ELECTRON SYSTEM (eV)
  ---------------------------------------------------
  free  energy   TOTEN  =      -410.19530771 eV
  energy  without entropy=     -410.16304809  energy(sigma->0) =     -410.17917790
 Edisp (eV)   -3.60952
  in kB      -6.97306    -7.39200    -7.41943    -0.00663     0.11273     0.00335
  external pressure =       -7.26 kB  Pullay stress =        0.00 kB
 VOLUME and BASIS-vectors are now :
 -----------------------------------------------------------------------------
  energy-cutoff  :      600.00
  volume of cell :      597.28
      direct lattice vectors                 reciprocal lattice vectors
     3.316450668  0.000076526  0.000009958     0.301527064  0.000003433  0.036707767
    -0.002553444 13.383465015  0.019722921    -0.000001734  0.074713979  0.003451391
    -1.638091627 -0.621623234 13.455765144    -0.000000221 -0.000109513  0.074312501
  length of vectors
     3.316450669 13.383479791 13.569354267     0.303753240  0.074793655  0.074312582

VASP's OUTCAR for polymorph S6, relaxed in r2SCAN+D4
  FREE ENERGIE OF THE ION-ELECTRON SYSTEM (eV)
  ---------------------------------------------------
  free  energy   TOTEN  =      -409.49380872 eV
  energy  without entropy=     -409.46164254  energy(sigma->0) =     -409.47772563
  Edisp (eV):   -2.88838
  in kB      -6.84475    -7.20685    -7.26099    -0.01063     0.08789     0.00527
  external pressure =       -7.10 kB  Pullay stress =        0.00 kB
 VOLUME and BASIS-vectors are now :
 -----------------------------------------------------------------------------
  energy-cutoff  :      600.00
  volume of cell :      601.34
      direct lattice vectors                 reciprocal lattice vectors
     3.320276072  0.000143330  0.000164381     0.301177962  0.000000221  0.036615349
    -0.002479380 13.422786144  0.020313028    -0.000003393  0.074494758  0.003583457
    -1.640255059 -0.649079746 13.491850489    -0.000003664 -0.000112158  0.074112976
  length of vectors
     3.320276079 13.422801743 13.606681109     0.303395532  0.074580896  0.074113061

VASP's OUTCAR for polymorph S6, relaxed in r2SCAN+rVV10
  FREE ENERGIE OF THE ION-ELECTRON SYSTEM (eV)
  ---------------------------------------------------
  free  energy   TOTEN  =      -401.05553174 eV
  energy  without entropy=     -401.02351300  energy(sigma->0) =     -401.03952237
  in kB      -7.46471    -7.06677    -7.00999     0.01821    -0.06539     0.01041
  external pressure =       -7.18 kB  Pullay stress =        0.00 kB
 VOLUME and BASIS-vectors are now :
 -----------------------------------------------------------------------------
  energy-cutoff  :      600.00
  volume of cell :      603.08
      direct lattice vectors                 reciprocal lattice vectors
     3.326556550 -0.000043943 -0.000125913     0.300612541  0.000036614  0.036651844
    -0.004045393 13.427225634  0.019766290     0.000001119  0.074470299  0.003566521
    -1.646020431 -0.646565201 13.501041319     0.000002802 -0.000109028  0.074063481
  length of vectors
     3.326556552 13.427240792 13.616370534     0.302838668  0.074555654  0.074063561

VASP's OUTCAR for Sb, relaxed in r2SCAN+D3(BJ)
  FREE ENERGIE OF THE ION-ELECTRON SYSTEM (eV)
  ---------------------------------------------------
  free  energy   TOTEN  =       -51.89169610 eV
  energy  without entropy=      -51.89099443  energy(sigma->0) =      -51.89134526
 Edisp (eV)   -0.43222
  in kB      -2.12697    -2.12697    -1.72252     0.00000     0.00000    -0.00000
  external pressure =       -1.99 kB  Pullay stress =        0.00 kB
 VOLUME and BASIS-vectors are now :
 -----------------------------------------------------------------------------
  energy-cutoff  :      600.00
  volume of cell :       61.66
      direct lattice vectors                 reciprocal lattice vectors
    -2.163458152  3.747219439 -0.000000000    -0.231111473  0.133432271 -0.175295447
     2.163458152  3.747219439 -0.000000000     0.231111473  0.133432271  0.087647724
     2.163458152 -1.249073146 -3.803103146    -0.000000000 -0.000000000 -0.262943171
  length of vectors
     4.326916303  4.326916303  4.550200923     0.319288549  0.280889315  0.262943171

VASP's OUTCAR for Sb, relaxed in r2SCAN+D4
  FREE ENERGIE OF THE ION-ELECTRON SYSTEM (eV)
  ---------------------------------------------------
  free  energy   TOTEN  =       -51.79283468 eV
  energy  without entropy=      -51.79212768  energy(sigma->0) =      -51.79248118
  Edisp (eV):   -0.33067
  in kB      -2.09714    -2.09714    -1.49750    -0.00000     0.00000     0.00000
  external pressure =       -1.90 kB  Pullay stress =        0.00 kB
 VOLUME and BASIS-vectors are now :
 -----------------------------------------------------------------------------
  energy-cutoff  :      600.00
  volume of cell :       62.27
      direct lattice vectors                 reciprocal lattice vectors
    -2.166659119  3.752763677 -0.000000000    -0.230770035  0.133235142 -0.174089299
     2.166659119  3.752763677 -0.000000000     0.230770035  0.133235142  0.087044649
     2.166659119 -1.250921226 -3.829452308    -0.000000000 -0.000000000 -0.261133948
  length of vectors
     4.333318238  4.333318238  4.574267223     0.318297810  0.280326921  0.261133948

VASP's OUTCAR for Sb, relaxed in r2SCAN+rVV10
  FREE ENERGIE OF THE ION-ELECTRON SYSTEM (eV)
  ---------------------------------------------------
  free  energy   TOTEN  =       -50.66033965 eV
  energy  without entropy=      -50.65964363  energy(sigma->0) =      -50.65999164
  in kB      -2.45601    -2.45601    -1.66755     0.00000     0.00000    -0.00000
  external pressure =       -2.19 kB  Pullay stress =        0.00 kB
 VOLUME and BASIS-vectors are now :
 -----------------------------------------------------------------------------
  energy-cutoff  :      600.00
  volume of cell :       62.12
      direct lattice vectors                 reciprocal lattice vectors
    -4.337125516  0.000000000 -0.000000000    -0.230567457 -0.133118183  0.174829689
     2.168562758 -3.756060876 -0.000000000    -0.000000000 -0.266236366  0.087414844
     2.168562758  1.252020292  3.813234878    -0.000000000 -0.000000000  0.262244533
  length of vectors
     4.337125516  4.337125516  4.561905247     0.318507807  0.280219838  0.262244533

VASP's OUTCAR for ScH3, relaxed in r2SCAN+D3(BJ)
  FREE ENERGIE OF THE ION-ELECTRON SYSTEM (eV)
  ---------------------------------------------------
  free  energy   TOTEN  =      -161.83387871 eV
  energy  without entropy=     -161.83387871  energy(sigma->0) =     -161.83387871
 Edisp (eV)   -2.06908
  in kB      -9.70868    -9.70868   -10.75722    -0.00000     0.00000     0.00000
  external pressure =      -10.06 kB  Pullay stress =        0.00 kB
 VOLUME and BASIS-vectors are now :
 -----------------------------------------------------------------------------
  energy-cutoff  :      600.00
  volume of cell :      174.61
      direct lattice vectors                 reciprocal lattice vectors
     5.772777608  0.000000000  0.000000000     0.173226836  0.100012560  0.000000000
    -2.886388804  4.999372059  0.000000000    -0.000000000  0.200025121  0.000000000
     0.000000000  0.000000000  6.050095014     0.000000000  0.000000000  0.165286660
  length of vectors
     5.772777608  5.772777608  6.050095014     0.200025121  0.200025121  0.165286660

VASP's OUTCAR for ScH3, relaxed in r2SCAN+D4
  FREE ENERGIE OF THE ION-ELECTRON SYSTEM (eV)
  ---------------------------------------------------
  free  energy   TOTEN  =      -161.56814314 eV
  energy  without entropy=     -161.56814314  energy(sigma->0) =     -161.56814314
  Edisp (eV):   -1.79862
  in kB      -9.45850    -9.45850   -10.57391    -0.00000     0.00000     0.00000
  external pressure =       -9.83 kB  Pullay stress =        0.00 kB
 VOLUME and BASIS-vectors are now :
 -----------------------------------------------------------------------------
  energy-cutoff  :      600.00
  volume of cell :      175.18
      direct lattice vectors                 reciprocal lattice vectors
     5.778687979  0.000000000  0.000000000     0.173049662  0.099910269 -0.000000000
    -2.889343989  5.004490590  0.000000000    -0.000000000  0.199820538  0.000000000
     0.000000000  0.000000000  6.057416553     0.000000000 -0.000000000  0.165086880
  length of vectors
     5.778687979  5.778687979  6.057416553     0.199820538  0.199820538  0.165086880

VASP's OUTCAR for ScH3, relaxed in r2SCAN+rVV10
  FREE ENERGIE OF THE ION-ELECTRON SYSTEM (eV)
  ---------------------------------------------------
  free  energy   TOTEN  =      -157.97704901 eV
  energy  without entropy=     -157.97704901  energy(sigma->0) =     -157.97704901
  in kB      -8.84342    -8.84342   -10.47796    -0.00000     0.00000    -0.00000
  external pressure =       -9.39 kB  Pullay stress =        0.00 kB
 VOLUME and BASIS-vectors are now :
 -----------------------------------------------------------------------------
  energy-cutoff  :      600.00
  volume of cell :      176.62
      direct lattice vectors                 reciprocal lattice vectors
     5.792798678 -0.000000000  0.000000000     0.172628129  0.099666897 -0.000000000
    -2.896399339  5.016710815  0.000000000     0.000000000  0.199333794 -0.000000000
     0.000000000  0.000000000  6.077529619    -0.000000000 -0.000000000  0.164540539
  length of vectors
     5.792798678  5.792798678  6.077529619     0.199333794  0.199333794  0.164540539

VASP's OUTCAR for H, relaxed in r2SCAN+D3(BJ)
  FREE ENERGIE OF THE ION-ELECTRON SYSTEM (eV)
  ---------------------------------------------------
  free  energy   TOTEN  =       -13.84334796 eV
  energy  without entropy=      -13.84334796  energy(sigma->0) =      -13.84334796
 Edisp (eV)   -0.03547
  in kB      -3.75835    -3.93035    -3.85392     0.00000    -0.00000     0.00000
  external pressure =       -3.85 kB  Pullay stress =        0.00 kB
 VOLUME and BASIS-vectors are now :
 -----------------------------------------------------------------------------
  energy-cutoff  :      600.00
  volume of cell :       51.09
      direct lattice vectors                 reciprocal lattice vectors
     2.363886983 -2.305399158  0.000000000     0.211516034 -0.216882182  0.000000000
     2.363886983  2.305399158  0.000000000     0.211516034  0.216882182 -0.000000000
     0.000000000  0.000000000  4.686977324    -0.000000000  0.000000000  0.213357124
  length of vectors
     3.301942904  3.301942904  4.686977324     0.302947048  0.302947048  0.213357124

VASP's OUTCAR for H, relaxed in r2SCAN+D4
  FREE ENERGIE OF THE ION-ELECTRON SYSTEM (eV)
  ---------------------------------------------------
  free  energy   TOTEN  =       -13.83885237 eV
  energy  without entropy=      -13.83885237  energy(sigma->0) =      -13.83885237
  Edisp (eV):   -0.02992
  in kB      -3.67158    -3.86557    -3.76087     0.00000     0.00000     0.00000
  external pressure =       -3.77 kB  Pullay stress =        0.00 kB
 VOLUME and BASIS-vectors are now :
 -----------------------------------------------------------------------------
  energy-cutoff  :      600.00
  volume of cell :       53.33
      direct lattice vectors                 reciprocal lattice vectors
     2.394495709 -2.342316100  0.000000000     0.208812235 -0.213463930  0.000000000
     2.394495709  2.342316100  0.000000000     0.208812235  0.213463930 -0.000000000
     0.000000000  0.000000000  4.753810261    -0.000000000  0.000000000  0.210357575
  length of vectors
     3.349634967  3.349634967  4.753810261     0.298612456  0.298612456  0.210357575

VASP's OUTCAR for H, relaxed in r2SCAN+rVV10
  FREE ENERGIE OF THE ION-ELECTRON SYSTEM (eV)
  ---------------------------------------------------
  free  energy   TOTEN  =       -13.65716722 eV
  energy  without entropy=      -13.65716722  energy(sigma->0) =      -13.65716722
  in kB      -3.57501    -4.14180    -3.84375     0.00000    -0.00000     0.00000
  external pressure =       -3.85 kB  Pullay stress =        0.00 kB
 VOLUME and BASIS-vectors are now :
 -----------------------------------------------------------------------------
  energy-cutoff  :      600.00
  volume of cell :       47.60
      direct lattice vectors                 reciprocal lattice vectors
     2.287219739 -2.278676141  0.000000000     0.218606018 -0.219425653  0.000000000
     2.287219739  2.278676141  0.000000000     0.218606018  0.219425653 -0.000000000
     0.000000000  0.000000000  4.566786221    -0.000000000  0.000000000  0.218972370
  length of vectors
     3.228581591  3.228581591  4.566786221     0.309735707  0.309735707  0.218972370

VASP's OUTCAR for ScSb, relaxed in r2SCAN+D3(BJ)
  FREE ENERGIE OF THE ION-ELECTRON SYSTEM (eV)
  ---------------------------------------------------
  free  energy   TOTEN  =       -42.25269203 eV
  energy  without entropy=      -42.25010751  energy(sigma->0) =      -42.25139977
 Edisp (eV)   -0.44380
  in kB      -5.58868    -5.58868    -5.58868    -0.00000     0.00000     0.00000
  external pressure =       -5.59 kB  Pullay stress =        0.00 kB
 VOLUME and BASIS-vectors are now :
 -----------------------------------------------------------------------------
  energy-cutoff  :      600.00
  volume of cell :       49.94
      direct lattice vectors                 reciprocal lattice vectors
    -0.000000000  2.922820120  2.922820120    -0.171067660  0.171067660  0.171067660
     2.922820120  0.000000000  2.922820120     0.171067660 -0.171067660  0.171067660
     2.922820120  2.922820120  0.000000000     0.171067660  0.171067660 -0.171067660
  length of vectors
     4.133491854  4.133491854  4.133491854     0.296297880  0.296297880  0.296297880

VASP's OUTCAR for ScSb, relaxed in r2SCAN+D4
  FREE ENERGIE OF THE ION-ELECTRON SYSTEM (eV)
  ---------------------------------------------------
  free  energy   TOTEN  =       -42.09401269 eV
  energy  without entropy=      -42.09143096  energy(sigma->0) =      -42.09272183
  Edisp (eV):   -0.28226
  in kB      -4.94561    -4.94561    -4.94561    -0.00000    -0.00000     0.00000
  external pressure =       -4.95 kB  Pullay stress =        0.00 kB
 VOLUME and BASIS-vectors are now :
 -----------------------------------------------------------------------------
  energy-cutoff  :      600.00
  volume of cell :       50.34
      direct lattice vectors                 reciprocal lattice vectors
    -0.000000000  2.930708091  2.930708091    -0.170607234  0.170607234  0.170607234
     2.930708091  0.000000000  2.930708091     0.170607234 -0.170607234  0.170607234
     2.930708091  2.930708091  0.000000000     0.170607234  0.170607234 -0.170607234
  length of vectors
     4.144647129  4.144647129  4.144647129     0.295500397  0.295500397  0.295500397

VASP's OUTCAR for ScSb, relaxed in r2SCAN+rVV10
  FREE ENERGIE OF THE ION-ELECTRON SYSTEM (eV)
  ---------------------------------------------------
  free  energy   TOTEN  =       -41.15521232 eV
  energy  without entropy=      -41.15259919  energy(sigma->0) =      -41.15390576
  in kB      -6.74658    -6.74658    -6.74658     0.00000     0.00000     0.00000
  external pressure =       -6.75 kB  Pullay stress =        0.00 kB
 VOLUME and BASIS-vectors are now :
 -----------------------------------------------------------------------------
  energy-cutoff  :      600.00
  volume of cell :       50.48
      direct lattice vectors                 reciprocal lattice vectors
     0.000000000  2.933436733  2.933436733    -0.170448537  0.170448537  0.170448537
     2.933436733  0.000000000  2.933436733     0.170448537 -0.170448537  0.170448537
     2.933436733  2.933436733 -0.000000000     0.170448537  0.170448537 -0.170448537
  length of vectors
     4.148506013  4.148506013  4.148506013     0.295225526  0.295225526  0.295225526

VASP's OUTCAR for H2 gas, relaxed in r2SCAN+D3(BJ)
  FREE ENERGIE OF THE ION-ELECTRON SYSTEM (eV)
  ---------------------------------------------------
  free  energy   TOTEN  =        -6.90710176 eV
  energy  without entropy=       -6.90710176  energy(sigma->0) =       -6.90710176
 Edisp (eV)   -0.00060
  in kB      -0.06120    -0.06067    -0.05795     0.00000     0.00003     0.00007
  external pressure =       -0.06 kB  Pullay stress =        0.00 kB
 VOLUME and BASIS-vectors are now :
 -----------------------------------------------------------------------------
  energy-cutoff  :      600.00
  volume of cell :     1541.11
      direct lattice vectors                 reciprocal lattice vectors
    11.018440000  0.000000000  0.000000000     0.090756949 -0.000000000 -0.000000000
     0.000000000 11.334060000  0.000000000    -0.000000000  0.088229637 -0.000000000
     0.000000000  0.000000000 12.340380000     0.000000000 -0.000000000  0.081034782
  length of vectors
    11.018440000 11.334060000 12.340380000     0.090756949  0.088229637  0.081034782

VASP's OUTCAR for H2 gas, relaxed in r2SCAN+D4
  FREE ENERGIE OF THE ION-ELECTRON SYSTEM (eV)
  ---------------------------------------------------
  free  energy   TOTEN  =        -6.90701610 eV
  energy  without entropy=       -6.90701610  energy(sigma->0) =       -6.90701610
  Edisp (eV):   -0.00051
  in kB      -0.06120    -0.06067    -0.05812     0.00000     0.00004     0.00007
  external pressure =       -0.06 kB  Pullay stress =        0.00 kB
 VOLUME and BASIS-vectors are now :
 -----------------------------------------------------------------------------
  energy-cutoff  :      600.00
  volume of cell :     1541.11
      direct lattice vectors                 reciprocal lattice vectors
    11.018440000  0.000000000  0.000000000     0.090756949 -0.000000000 -0.000000000
     0.000000000 11.334060000  0.000000000    -0.000000000  0.088229637 -0.000000000
     0.000000000  0.000000000 12.340380000     0.000000000 -0.000000000  0.081034782
  length of vectors
    11.018440000 11.334060000 12.340380000     0.090756949  0.088229637  0.081034782

VASP's OUTCAR for H2 gas, relaxed in r2SCAN+rVV10
  FREE ENERGIE OF THE ION-ELECTRON SYSTEM (eV)
  ---------------------------------------------------
  free  energy   TOTEN  =        -6.81662067 eV
  energy  without entropy=       -6.81662067  energy(sigma->0) =       -6.81662067
  in kB      -0.06125    -0.06071    -0.05633    -0.00000    -0.00005     0.00012
  external pressure =       -0.06 kB  Pullay stress =        0.00 kB
 VOLUME and BASIS-vectors are now :
 -----------------------------------------------------------------------------
  energy-cutoff  :      600.00
  volume of cell :     1541.11
      direct lattice vectors                 reciprocal lattice vectors
    11.018440000  0.000000000 -0.000000000     0.090756949 -0.000000000 -0.000000000
     0.000000000 11.334060000  0.000000000    -0.000000000  0.088229637 -0.000000000
     0.000000000  0.000000000 12.340380000     0.000000000 -0.000000000  0.081034782
  length of vectors
    11.018440000 11.334060000 12.340380000     0.090756949  0.088229637  0.081034782

VASP's OUTCAR for ScH2, relaxed in r2SCAN+D3(BJ)
  FREE ENERGIE OF THE ION-ELECTRON SYSTEM (eV)
  ---------------------------------------------------
  free  energy   TOTEN  =       -23.30718194 eV
  energy  without entropy=      -23.30485162  energy(sigma->0) =      -23.30601678
 Edisp (eV)   -0.30200
  in kB     -10.08457   -10.08457   -10.08457    -0.00000    -0.00000     0.00000
  external pressure =      -10.08 kB  Pullay stress =        0.00 kB
 VOLUME and BASIS-vectors are now :
 -----------------------------------------------------------------------------
  energy-cutoff  :      600.00
  volume of cell :       26.50
      direct lattice vectors                 reciprocal lattice vectors
     0.000000000  2.366200694  2.366200694    -0.211309210  0.211309210  0.211309210
     2.366200694  0.000000000  2.366200694     0.211309210 -0.211309210  0.211309210
     2.366200694  2.366200694  0.000000000     0.211309210  0.211309210 -0.211309210
  length of vectors
     3.346313113  3.346313113  3.346313113     0.365998288  0.365998288  0.365998288

VASP's OUTCAR for ScH2, relaxed in r2SCAN+D4
  FREE ENERGIE OF THE ION-ELECTRON SYSTEM (eV)
  ---------------------------------------------------
  free  energy   TOTEN  =       -23.24931547 eV
  energy  without entropy=      -23.24697880  energy(sigma->0) =      -23.24814714
  Edisp (eV):   -0.24270
  in kB     -10.27587   -10.27587   -10.27587     0.00000    -0.00000     0.00000
  external pressure =      -10.28 kB  Pullay stress =        0.00 kB
 VOLUME and BASIS-vectors are now :
 -----------------------------------------------------------------------------
  energy-cutoff  :      600.00
  volume of cell :       26.61
      direct lattice vectors                 reciprocal lattice vectors
     0.000000000  2.369562272  2.369562272    -0.211009437  0.211009437  0.211009437
     2.369562272  0.000000000  2.369562272     0.211009437 -0.211009437  0.211009437
     2.369562272  2.369562272  0.000000000     0.211009437  0.211009437 -0.211009437
  length of vectors
     3.351067102  3.351067102  3.351067102     0.365479065  0.365479065  0.365479065

VASP's OUTCAR for ScH2, relaxed in r2SCAN+rVV10
  FREE ENERGIE OF THE ION-ELECTRON SYSTEM (eV)
  ---------------------------------------------------
  free  energy   TOTEN  =       -22.71914916 eV
  energy  without entropy=      -22.71680731  energy(sigma->0) =      -22.71797824
  in kB     -11.74495   -11.74495   -11.74495     0.00000     0.00000     0.00000
  external pressure =      -11.74 kB  Pullay stress =        0.00 kB
 VOLUME and BASIS-vectors are now :
 -----------------------------------------------------------------------------
  energy-cutoff  :      600.00
  volume of cell :       26.83
      direct lattice vectors                 reciprocal lattice vectors
    -0.000000000  2.376168022  2.376168022    -0.210422830  0.210422830  0.210422830
     2.376168022 -0.000000000  2.376168022     0.210422830 -0.210422830  0.210422830
     2.376168022  2.376168022 -0.000000000     0.210422830  0.210422830 -0.210422830
  length of vectors
     3.360409043  3.360409043  3.360409043     0.364463033  0.364463033  0.364463033
